# HSE06 under pressure for S1: Be2VBr8

Its self-consistent runs, the preliminary ones and those for corrections included. Energies and band edges depend on the cutoff and k-points, and different programs and functionals share no zero. A gap that is reported also takes in k-points off these meshes
| Program | Functional | Cutoff (eV) | Cell | Å³/atom | k-points | Energy (eV) | Band edges on its mesh (eV) | Pressure (GPa) | Largest force (eV/Å) |
| --- | --- | --- | --- | --- | --- | --- | --- | --- | --- |
| Our DFT code | r2scan+rvv10 (spin) | 500 | Be4V2Br16 | 26.725 | 38 | −50892.33207 | 2.7408 3.1929 | −0.110 | 0.0012 |
| Our DFT code | r2scan+rvv10 (spin) | 500 | Be4V2Br16 | 26.994 | 38 | −50892.31916 | 2.6405 3.0961 | −0.302 | 0.0010 |
| Our DFT code | r2scan+rvv10 (spin) | 500 | Be4V2Br16 | 26.994 | 38 | −50892.32221 | 2.6363 3.0961 | −0.232 | 0.0015 |
| Our DFT code | r2scan+rvv10 (spin) | 500 | Be4V2Br16 | 26.994 | 38 | −50892.32618 | 2.6399 3.0970 | −0.205 | 0.0010 |
| Our DFT code | r2scan+rvv10 (spin) | 500 | Be4V2Br16 | 26.725 | 38 | −50892.33005 | 2.7419 3.1967 | −0.104 | 0.0013 |
| Our DFT code | r2scan+rvv10 (spin) | 500 | Be4V2Br16 | 26.725 | 38 | −50892.33055 | 2.7381 3.1941 | −0.106 | 0.0019 |
| Our DFT code | r2scan+rvv10 (spin) | 500 | Be4V2Br16 | 26.725 | 38 | −50892.32688 | 2.7450 3.1900 | −0.105 | 0.0011 |
| Our DFT code | r2scan+rvv10 (spin) | 500 | Be4V2Br16 | 26.196 | 38 | −50892.32980 | 2.9544 3.3919 | 0.169 | 0.0016 |
| Our DFT code | r2scan+rvv10 (spin) | 500 | Be4V2Br16 | 27.265 | 38 | −50892.31540 | 2.5356 3.0003 | −0.342 | 0.0015 |
| Our DFT code | r2scan+rvv10 (spin) | 500 | Be4V2Br16 | 26.196 | 38 | −50892.32980 | 2.9543 3.3918 | 0.170 | 0.0016 |
| Our DFT code | r2scan+rvv10 (spin) | 500 | Be4V2Br16 | 27.265 | 38 | −50892.31542 | 2.5355 3.0004 | −0.344 | 0.0015 |
| Our DFT code | hse06 (spin) | 500 | Be4V2Br16 | 26.725 | 7 | −50775.81968 | 1.8763 3.6900 |  |  |
| Our DFT code | r2scan+rvv10 (spin) | 500 | Be4V2Br16 | 26.196 | 38 | −50892.32980 | 2.9540 3.3919 |  |  |
| Our DFT code | r2scan+rvv10 (spin) | 500 | Be4V2Br16 | 26.725 | 38 | −50892.33207 | 2.7405 3.1930 |  |  |
| Our DFT code | r2scan+rvv10 (spin) | 500 | Be4V2Br16 | 27.265 | 38 | −50892.31542 | 2.5355 3.0005 |  |  |
| Our DFT code | hse06 (spin) | 500 | Be4V2Br16 | 26.196 | 7 | −50775.71899 | 2.1243 3.8726 |  |  |
| Our DFT code | hse06 (spin) | 500 | Be4V2Br16 | 26.725 | 7 | −50775.82488 | 1.8981 3.6786 |  |  |
| Our DFT code | hse06 (spin) | 500 | Be4V2Br16 | 27.265 | 7 | −50775.91248 | 1.6814 3.4899 |  |  |
